# Phonons of F3-1 in DFT: BaSr2Br3Cl3

Calculated with VASP (r²SCAN+rVV10) and phonopy.

## The displacements

| Run | Atom | Displacement (Å) | Energy above the undisplaced cell (meV) | Restoring force over displacement (eV/Å²) | Electronic steps |
| --- | --- | --- | --- | --- | --- |
| 1 | Cl 1 | −0.0066 0.0114 0.0151 | 0.79 | 3.419 | 10 |
| 2 | Cl 1 | −0.0066 −0.0114 0.0151 | 0.83 | 3.222 | 10 |
| 3 | Cl 1 | 0.0131 0.0000 0.0151 | 0.69 | 3.521 | 10 |
| 4 | Br 19 | −0.0066 0.0114 0.0151 | 0.53 | 3.091 | 10 |
| 5 | Br 19 | −0.0066 −0.0114 0.0151 | 0.55 | 2.818 | 10 |
| 6 | Br 19 | 0.0131 0.0000 0.0151 | 0.53 | 2.993 | 10 |
| 7 | Sr 37 | −0.0066 0.0114 0.0151 | 1.02 | 4.067 | 10 |
| 8 | Sr 43 | −0.0066 0.0114 0.0151 | 0.48 | 3.241 | 10 |
| 9 | Ba 49 | −0.0066 0.0114 0.0151 | 0.70 | 4.326 | 10 |
| 10 | Cl 1 | 0.0066 −0.0114 −0.0151 | 0.57 | 3.361 | 9 |
| 11 | Cl 1 | 0.0066 0.0114 −0.0151 | 0.47 | 3.244 | 10 |
| 12 | Cl 1 | −0.0131 0.0000 −0.0151 | 0.74 | 3.624 | 10 |
| 13 | Br 19 | 0.0066 −0.0114 −0.0151 | 0.71 | 3.081 | 10 |
| 14 | Br 19 | 0.0066 0.0114 −0.0151 | 0.57 | 2.822 | 10 |
| 15 | Br 19 | −0.0131 0.0000 −0.0151 | 0.65 | 2.923 | 10 |
| 16 | Sr 37 | 0.0066 −0.0114 −0.0151 | 0.60 | 4.072 | 11 |
| 17 | Sr 43 | 0.0066 −0.0114 −0.0151 | 0.81 | 3.218 | 10 |
| 18 | Ba 49 | 0.0066 −0.0114 −0.0151 | 1.03 | 4.309 | 9 |

## The run that the report quotes

```
DAV:   4    -0.884824221361E+03   -0.14521E-02   -0.69319E-02   744   0.617E-01    0.993E-01
DAV:   5    -0.884823905532E+03    0.31583E-03   -0.49546E-03   800   0.172E-01    0.436E-01
DAV:   6    -0.884823768932E+03    0.13660E-03   -0.17949E-03   800   0.836E-02    0.806E-02
DAV:   7    -0.884823766384E+03    0.25487E-05   -0.27062E-04   764   0.358E-02    0.418E-02
DAV:   8    -0.884823764750E+03    0.16332E-05   -0.25899E-05   696   0.125E-02    0.881E-03
DAV:   9    -0.884823767705E+03   -0.29544E-05   -0.14600E-05   664   0.858E-03    0.634E-03
DAV:  10    -0.884823768418E+03   -0.71308E-06   -0.16167E-06   384   0.448E-03
   1 F= -.88482377E+03 E0= -.88482377E+03  d E =-.149813E-18
```

```
  FREE ENERGIE OF THE ION-ELECTRON SYSTEM (eV)
  ---------------------------------------------------
  free  energy   TOTEN  =      -884.82376842 eV

  energy  without entropy=     -884.82376842  energy(sigma->0) =     -884.82376842
 POSITION                                       TOTAL-FORCE (eV/Angst)
 -----------------------------------------------------------------------------------
      1.99618     -4.54299     11.48338         0.002565      0.006179      0.003937
      1.99618     -4.54299     16.07674         0.008449      0.006397      0.000521
      1.99618     -4.54299     20.67009         0.008486      0.003772     -0.005827
     -1.99152      2.36390      6.89003         0.009445      0.003210     -0.006421
     -1.99152      2.36390     11.48338         0.008542      0.002420     -0.006092
     -1.99152      2.36390     16.07674         0.009035      0.002496     -0.006714
     -4.93244      0.54276     20.67009        -0.000771     -0.002251      0.004106
      3.04295      0.54276      6.89003        -0.003680     -0.007209      0.000263
      3.04295      0.54276     11.48339        -0.001457     -0.008954     -0.005843
      3.04295      0.54276     16.07674        -0.001670     -0.009927     -0.006337
     -4.93244      0.54276     11.48339        -0.000241     -0.009618     -0.005972
     -4.93244      0.54276     16.07674        -0.000778     -0.009897     -0.006834
     -1.05144     -2.90665     11.48339        -0.008879      0.008318     -0.001950
     -1.05144     -2.90665     16.07674        -0.012414      0.013947      0.007809
      2.93626      4.00024     11.48339        -0.006106      0.003539     -0.007652
      2.93626      4.00024     16.07674        -0.006295      0.004296     -0.005040
      2.93626      4.00024     20.67009        -0.007144      0.005510     -0.006108
     -1.05144     -2.90665      6.89003        -0.007592      0.006469     -0.006195
     -2.41528     -0.55455     13.78006         0.001585      0.001850      0.005160
     -2.41528     -0.55455     18.37342         0.002140      0.000965     -0.000440
     -2.41528     -0.55455     22.96677        -0.003205      0.010136      0.006688
      5.56012     -0.55455      9.18671        -0.000055      0.004711      0.002948
      5.56012     -0.55455     13.78006         0.000266      0.003917      0.004045
     -2.41528     -0.55455      9.18671         0.000553      0.003826      0.003031
     -3.26032     -4.53792     13.78006        -0.001594      0.000406      0.006799
      0.72738      2.36897      9.18671         0.004167     -0.002025      0.001430
      0.72738      2.36897     13.78006         0.002774     -0.004288      0.003809
      0.72738      2.36897     18.37342         0.003912     -0.002833      0.001766
      0.72738      2.36897     22.96677         0.003496     -0.001384      0.005267
     -3.26032     -4.53792      9.18671         0.000986     -0.001266      0.002316
      1.68790     -1.81441     22.96677        -0.001810     -0.002111      0.003834
     -2.29980      5.09248      9.18671        -0.003670     -0.002455      0.001866
     -2.29980      5.09248     13.78006        -0.004701     -0.001457      0.005258
      1.68790     -1.81441      9.18671        -0.003393      0.000919      0.002055
      1.68790     -1.81441     13.78006        -0.003787      0.003614      0.006780
      1.68790     -1.81441     18.37342        -0.004250     -0.002217      0.001596
     -0.00655     -4.59324     13.79516         0.022744     -0.039353     -0.082222
      3.98770      2.30230      9.18671         0.001530     -0.002740     -0.004436
      3.98770      2.30230     13.78006        -0.000980      0.001522     -0.013626
     -3.98770      2.30230      9.18671        -0.000689      0.001205     -0.013839
     -3.98770      2.30230     13.78006        -0.000841      0.001621     -0.013644
      0.00000     -4.60459      9.18671         0.001531     -0.002599     -0.004536
     -3.98770     -2.30230     11.48338         0.000919      0.000565      0.009079
     -3.98770     -2.30230     16.07674        -0.008188      0.003210      0.012483
     -0.00000      4.60459     11.48339        -0.000730      0.007910      0.013536
      0.00000      4.60459     16.07674         0.002453     -0.001098      0.007944
      3.98770     -2.30230     11.48338        -0.002083     -0.005829      0.009035
      3.98770     -2.30230     16.07674         0.003753      0.000567      0.011241
      0.00000     -0.00000      2.29668         0.006423     -0.001277      0.009445
      0.00000      0.00000      6.89003        -0.002332     -0.003273      0.011435
     -0.00000      0.00000     11.48338        -0.000798     -0.000495      0.009359
      0.00000      0.00000     16.07674         0.001483      0.009137      0.012843
     -0.00000     -0.00000     20.67009        -0.006808      0.004732      0.013772
      0.00000      0.00000     25.26345        -0.000298     -0.002813      0.008269
 -----------------------------------------------------------------------------------
    total drift:                                0.000121     -0.000046      0.005759
```

## Frequencies at the wave vectors that the supercell holds, in THz

(0.167, −0.333, −0.333): 1.57 1.69 1.78 1.84 1.88 2.02 2.53 2.68 2.73 2.80 2.90 2.97 3.00 3.07 3.08 3.60 3.64 3.83 4.59 4.62 4.95 5.11 5.15 5.27 5.90 6.02 6.69

(−0.333, −0.333, −0.333): 1.74 1.75 1.89 2.08 2.09 2.19 2.50 2.67 2.70 2.80 2.80 2.94 3.00 3.04 3.11 3.45 3.47 3.88 4.70 4.73 4.88 5.01 5.10 5.28 5.79 5.84 6.45

(0.500, 0.000, 0.000): 1.98 1.98 2.11 2.11 2.23 2.43 2.43 2.62 2.62 2.75 2.75 2.86 2.86 2.93 3.14 3.21 3.41 4.08 4.87 4.87 4.88 4.94 4.94 5.34 5.77 5.77 6.33

Further known sources of error: the phonons' missing dipole–dipole term.
